# Phonons of KIrO2 in DFT: K4CrIr2O8

Calculated with VASP (r²SCAN+rVV10) and phonopy.

## The displacements

| Run | Atom | Displacement (Å) | Energy above the undisplaced cell (meV) | Restoring force over displacement (eV/Å²) | Electronic steps |
| --- | --- | --- | --- | --- | --- |
| 1 | O 1 | 0.0150 −0.0086 0.0101 | 3.32 | 15.316 | 10 |
| 2 | O 1 | 0.0000 −0.0034 −0.0197 | 2.66 | 13.353 | 10 |
| 3 | K 41 | 0.0150 −0.0086 0.0101 | 1.08 | 4.562 | 10 |
| 4 | K 41 | 0.0000 −0.0034 −0.0197 | 1.17 | 5.047 | 10 |
| 5 | Ir 61 | 0.0150 −0.0086 0.0101 | 6.88 | 33.580 | 10 |
| 6 | Ir 61 | 0.0000 −0.0034 −0.0197 | 4.88 | 23.587 | 10 |
| 7 | O 1 | −0.0150 0.0086 −0.0101 | 3.21 | 15.750 | 10 |
| 8 | O 1 | −0.0000 0.0034 0.0197 | 2.96 | 13.154 | 10 |
| 9 | K 41 | −0.0150 0.0086 −0.0101 | 1.08 | 4.575 | 10 |
| 10 | K 41 | −0.0000 0.0034 0.0197 | 1.17 | 5.037 | 10 |
| 11 | Ir 61 | −0.0150 0.0086 −0.0101 | 6.88 | 33.587 | 10 |
| 12 | Ir 61 | −0.0000 0.0034 0.0197 | 4.88 | 23.586 | 10 |

## The run that the report quotes

```
DAV:   4    -0.154055209126E+04   -0.29041E-04   -0.52509E-02 12728   0.798E-01    0.199E+00
DAV:   5    -0.154055103240E+04    0.10589E-02   -0.50480E-03 11376   0.213E-01    0.598E-01
DAV:   6    -0.154055088303E+04    0.14938E-03   -0.12802E-03 11496   0.915E-02    0.299E-01
DAV:   7    -0.154055092779E+04   -0.44761E-04   -0.59659E-04 12232   0.596E-02    0.478E-02
DAV:   8    -0.154055091124E+04    0.16550E-04   -0.65228E-05 10696   0.301E-02    0.315E-02
DAV:   9    -0.154055090592E+04    0.53152E-05   -0.40564E-06  5568   0.755E-03    0.958E-03
DAV:  10    -0.154055090465E+04    0.12699E-05   -0.12771E-06  5440   0.574E-03
   1 F= -.15405509E+04 E0= -.15405509E+04  d E =-.802842E-76
```

```
  FREE ENERGIE OF THE ION-ELECTRON SYSTEM (eV)
  ---------------------------------------------------
  free  energy   TOTEN  =     -1540.55090465 eV

  energy  without entropy=    -1540.55090465  energy(sigma->0) =    -1540.55090465
 POSITION                                       TOTAL-FORCE (eV/Angst)
 -----------------------------------------------------------------------------------
     -0.00000     -9.43169     -1.85102         0.050144     -0.084478      0.038413
     -1.63362     -6.60218     -1.85102         0.064545     -0.036646      0.013868
     -3.26723     -3.77267     -1.85102        -0.002691      0.005313     -0.008244
      3.26723     -5.65901      3.64611        -0.000988     -0.000634     -0.006251
      1.63362     -4.71584     -7.34815        -0.000094     -0.000410     -0.008117
     -0.00000     -1.88634     -7.34815        -0.002182      0.000821     -0.008250
      1.63362     -6.60218     -1.85102         0.098862     -0.000327      0.038320
     -0.00000     -3.77267     -1.85102         0.002640      0.001869     -0.008531
      6.53447     -5.65901      3.64611         0.001393     -0.003656     -0.004742
      4.90085     -4.71584     -7.34815         0.000666     -0.002249     -0.008092
     -4.90085     -6.60218     -1.85102        -0.005027      0.000089     -0.008841
      1.63362     -8.48852      3.64611        -0.001299      0.001183     -0.006581
      3.26723     -3.77267     -1.85102         0.004082      0.002586     -0.005536
     -6.53447     -5.65901      3.64611        -0.001261      0.006852     -0.007435
     -3.26723     -5.65901      3.64611        -0.001028      0.001479     -0.009496
     -4.90085     -4.71584     -7.34815        -0.001444      0.001499     -0.007085
     -1.63362     -4.71584     -7.34815        -0.001441      0.000631     -0.009311
      4.90085     -6.60218     -1.85102        -0.006341     -0.000443     -0.007663
     -1.63362     -8.48852      3.64611        -0.000458      0.000216     -0.008211
     -0.00000     -5.65901      3.64611         0.000085      0.000240     -0.007821
     -0.00000     -5.65902     -3.64611         0.049278     -0.077025      0.050675
     -1.63362     -2.82951     -3.64611        -0.001261      0.006029      0.008539
      4.90085     -4.71585      1.85102         0.004108      0.001655      0.010516
     -4.90085     -6.60218      7.34815        -0.006339     -0.001232      0.008259
     -6.53447     -5.65902     -3.64611        -0.001456     -0.000256      0.006729
     -0.00000     -7.54535      1.85102         0.000072     -0.000619      0.008004
      1.63362     -2.82951     -3.64611         0.001461     -0.004366      0.011349
     -0.00000     -9.43169      7.34815         0.002713      0.000970      0.007443
     -1.63362     -6.60218      7.34815         0.091281     -0.004533      0.050550
     -3.26723     -5.65902     -3.64611        -0.001510      0.000689      0.008934
      3.26723     -7.54535      1.85102        -0.000961      0.000641      0.006502
      1.63362     -4.71585      1.85102        -0.000438     -0.000558      0.007690
     -4.90085     -4.71585      1.85102        -0.002607      0.004513      0.007741
      1.63362     -6.60218      7.34815         0.070184     -0.040716      0.026997
      4.90085     -6.60218      7.34815        -0.005015     -0.000864      0.007139
      3.26723     -5.65902     -3.64611         0.000758     -0.003129      0.007766
      6.53447     -5.65902     -3.64611        -0.000090     -0.001265      0.007813
     -3.26723     -7.54535      1.85102        -0.001046     -0.001468      0.009626
     -1.63362     -4.71585      1.85102        -0.001345      0.000422      0.009320
     -0.00000     -1.88634      1.85102        -0.002227     -0.000008      0.007784
      0.00000     -0.00000      0.00000        -0.000719     -0.001742      0.001933
     -1.63362     -8.48852      0.00000        -0.003343      0.003667     -0.000946
     -3.26723     -5.65901      0.00000         0.000702     -0.000698     -0.003317
      3.26723     -7.54535      5.49713         0.001148     -0.000904     -0.003224
      1.63362     -4.71585      5.49713        -0.003078      0.003908     -0.000989
     -0.00000     -3.77268     -5.49713        -0.001030     -0.001232      0.001769
      1.63362     -8.48852      0.00000         0.004468     -0.002751      0.013210
     -0.00000     -5.65901      0.00000        -0.004971      0.001148     -0.000555
     -1.63362     -2.82951      0.00000         0.000277     -0.000913     -0.001491
      4.90085     -4.71585      5.49713         0.000863      0.000518     -0.001604
      3.26723     -3.77268     -5.49713         0.000624      0.000788     -0.001733
     -6.53447     -5.65901      0.00000         0.000204     -0.001294     -0.001531
      3.26723     -5.65901      0.00000         0.001238      0.001672      0.002520
      1.63362     -2.82951      0.00000         0.000256      0.000031      0.000708
     -3.26723     -7.54535      5.49713         0.000706      0.001544      0.002343
     -4.90085     -4.71585      5.49713         0.001822     -0.001049      0.002856
     -1.63362     -4.71585      5.49713         0.003756     -0.002241      0.012676
     -3.26723     -3.77268     -5.49713         0.001867     -0.001095      0.002841
      6.53447     -5.65901      0.00000         0.000226     -0.000267      0.000614
     -0.00000     -7.54535      5.49713        -0.005069      0.000824     -0.000776
      0.01496     -7.55399     -2.73849        -0.555646      0.320300     -0.233322
     -1.63362     -4.71584     -2.74856         0.025718     -0.054053     -0.001778
      4.90085     -6.60218      2.74857         0.001586     -0.001970     -0.000044
      3.26723     -3.77268      2.74857         0.000653      0.002978     -0.000084
      1.63362     -2.82951     -8.24570         0.003121     -0.000176     -0.000108
     -0.00000     -9.43169      2.74857         0.000765     -0.000445     -0.000096
      1.63362     -4.71584     -2.74857        -0.013130      0.007135     -0.006464
     -0.00000     -1.88634     -2.74857        -0.004346     -0.003367     -0.000240
     -1.63362     -8.48852      8.24570        -0.012912      0.007196     -0.006435
     -3.26723     -7.54535     -2.74856         0.059253      0.004347     -0.001756
     -4.90085     -4.71584     -2.74856         0.003666     -0.002365      0.000028
      1.63362     -6.60218      2.74856         0.000657      0.000022      0.000020
     -4.90085     -6.60218      2.74857         0.001251     -0.001664     -0.000145
      1.63362     -8.48852      8.24570         0.026171     -0.056126     -0.002172
     -3.26723     -3.77268      2.74856         0.003504     -0.002054     -0.000028
      3.26723     -7.54535     -2.74856         0.061252      0.004824     -0.002226
     -1.63362     -2.82951     -8.24570         0.003180     -0.000397     -0.000156
      4.90085     -4.71584     -2.74857         0.000671      0.002695     -0.000101
     -1.63362     -6.60218      2.74857         0.000271      0.000072      0.000092
     -0.00000     -3.77268      2.74857         0.000649      0.000319     -0.000061
 -----------------------------------------------------------------------------------
    total drift:                               -0.000164     -0.000120      0.000619
```

## Frequencies at the wave vectors that the supercell holds, in THz

(−0.100, 0.100, −0.500): 2.67 2.84 3.59 4.12 4.87 6.28 14.06 14.24 15.44 16.52 16.56 17.65

(−0.150, −0.350, −0.250): 2.86 4.19 4.76 5.46 5.65 6.19 12.95 14.76 14.94 15.88 16.91 17.87

(0.250, 0.250, −0.250): 2.92 3.70 4.21 4.71 5.44 6.22 13.14 14.75 15.16 16.35 16.61 17.77

(0.200, −0.200, 0.000): 3.15 4.57 5.06 5.45 5.73 6.71 12.81 14.80 14.82 15.50 16.92 17.86

(−0.050, −0.450, 0.250): 3.90 4.35 5.28 5.53 6.10 7.63 12.53 14.74 15.36 15.74 16.28 17.31

(−0.400, 0.400, 0.000): 4.26 4.94 5.16 5.85 6.32 7.62 13.24 13.28 15.06 15.93 16.20 17.88

(0.300, −0.300, −0.500): 4.32 5.14 5.31 5.55 6.73 7.39 12.88 13.82 14.42 15.98 16.34 18.05

(0.500, 0.500, −0.500): 4.38 4.41 5.27 5.66 6.14 7.78 12.68 14.60 15.47 16.05 16.06 17.03

Further known sources of error: the phonons' missing dipole–dipole term.
